# Local structure and the atoms' vibrations: K6Rb6Tl6Hg7Au7F32, polymorph S36

The nominal charges in K6Rb6Tl6Hg7Au7F32 are K +1, Rb +1, Tl +1, Hg +1, Au +1 and F -1.

Local structure and the atoms' vibrations of polymorph S36: near contacts, from the learned potential's harmonic phonons
| Pair | Contacts in the primitive cell | Mean length (Å) | Static variance (Å²) | Thermal σ² at 20 K (Å²) | At 300 K | Range of lengths (Å) | Range of σ² at 300 K |
| --- | --- | --- | --- | --- | --- | --- | --- |
| K–F from 2.48 Å | 38 | 2.695 | 0.0222 | 0.0081 | 0.0300 | 2.481 to 3.065 | 0.0101 to 0.0858 |
| K–F from 3.27 Å | 1 | 3.272 | 0.0000 | 0.0157 | 0.1146 | 3.272 to 3.272 | 0.1146 to 0.1146 |
| Rb–F from 2.66 Å | 43 | 2.857 | 0.0178 | 0.0075 | 0.0317 | 2.661 to 3.275 | 0.0118 to 0.1828 |
| Rb–F from 3.53 Å | 2 | 3.532 | 0.0000 | 0.0158 | 0.1165 | 3.530 to 3.535 | 0.0984 to 0.1345 |
| Au–F from 2.26 Å | 1 | 2.262 | 0.0000 | 0.0038 | 0.0088 | 2.262 to 2.262 | 0.0088 to 0.0088 |
| Au–F from 2.50 Å | 1 | 2.495 | 0.0000 | 0.0066 | 0.0274 | 2.495 to 2.495 | 0.0274 to 0.0274 |
| Hg–F | 22 | 2.327 | 0.0298 | 0.0046 | 0.0159 | 2.111 to 2.777 | 0.0037 to 0.0767 |
| Tl–F | 27 | 2.258 | 0.0248 | 0.0035 | 0.0081 | 2.116 to 2.704 | 0.0034 to 0.0296 |
| Au–Au | 17 | 2.853 | 0.0238 | 0.0020 | 0.0121 | 2.662 to 3.273 | 0.0042 to 0.0435 |
| Hg–Au | 18 | 2.824 | 0.0199 | 0.0020 | 0.0129 | 2.651 to 3.176 | 0.0040 to 0.0516 |
| Tl–Au from 2.64 Å | 3 | 2.652 | 0.0001 | 0.0012 | 0.0043 | 2.641 to 2.664 | 0.0041 to 0.0044 |
| Tl–Au from 2.89 Å | 4 | 2.959 | 0.0054 | 0.0025 | 0.0187 | 2.890 to 3.083 | 0.0141 to 0.0233 |

The atoms' vibrations in S36, where β is the reduced partition function ratio for a nominal isotope one unit heavier than the element's mean mass
| Element | Kinetic energy at 300 K (meV) | Mean force constant (N/m) | 1000 ln β per mass unit at 300 K | At 600 K |
| --- | --- | --- | --- | --- |
| F | 43.28 | 71 | 8.71 | 2.24 |
| K | 40.28 | 47 | 1.45 | 0.37 |
| Rb | 39.44 | 45 | 0.30 | 0.07 |
| Au | 39.59 | 128 | 0.16 | 0.04 |
| Hg | 39.66 | 143 | 0.17 | 0.04 |
| Tl | 40.03 | 210 | 0.24 | 0.06 |

Limits and warnings
The motion is harmonic, so the peaks are symmetric. These values have no error bar of their own.
For these phonons DFT's structure of S36 was relaxed afresh in the learned potential, which changed it by 1.5% in volume and up to 1.04 Å in an atom's place. The phonons are those of the result, which can differ from the search's structure too.
In S36 42% of the rms force at 300 K isn't harmonic, so its values at that temperature and above are rough.
No separate long-range electric term is added to the phonons, so the splitting of longitudinal from transverse optical modes is missing at Γ and rough near it.
The K–F shell has no clear end, as the next distance after 3.272 Å is 3.563 Å.
The Hg–F shell has no clear end, as the next distance after 2.777 Å is 2.965 Å.
The Hg–Au shell has no clear end, as the next distance after 3.176 Å is 3.349 Å.
Neutrons are strongly absorbed by natural Hg, and that absorption is left out.

Wall time and hardware
The phonons, the pair distributions and the neutron spectra together, in the learned potential, for S36 (64 atoms in the cell): 132 s on one H100 and 20 CPU cores, both shared with up to five other calculations.
